# Phonons of S1 in DFT: Cr2SnCl10

Calculated with VASP (r²SCAN+rVV10) and phonopy.

## The displacements

| Run | Atom | Displacement (Å) | Energy above the undisplaced cell (meV) | Restoring force over displacement (eV/Å²) | Electronic steps |
| --- | --- | --- | --- | --- | --- |
| 1 | Cl 1 | 0.0200 −0.0000 −0.0000 | 1.15 | 5.850 | 29 |
| 2 | Cl 1 | 0.0100 0.0173 −0.0000 | 0.29 | 1.469 | 28 |
| 3 | Cl 1 | −0.0065 0.0000 0.0189 | 0.41 | 2.840 | 28 |
| 4 | Cl 3 | 0.0200 −0.0000 −0.0000 | 1.01 | 5.589 | 31 |
| 5 | Cl 3 | 0.0100 0.0173 −0.0000 | 0.26 | 1.469 | 28 |
| 6 | Cl 3 | −0.0065 0.0000 0.0189 | 1.74 | 8.697 | 28 |
| 7 | Cl 5 | 0.0200 −0.0000 −0.0000 | 1.14 | 5.528 | 26 |
| 8 | Cl 5 | 0.0100 0.0173 −0.0000 | 0.30 | 1.448 | 27 |
| 9 | Cl 5 | −0.0065 0.0000 0.0189 | 1.81 | 9.081 | 30 |
| 10 | Cl 7 | 0.0200 −0.0000 −0.0000 | 1.04 | 5.631 | 28 |
| 11 | Cl 7 | 0.0100 0.0173 −0.0000 | 1.88 | 9.675 | 28 |
| 12 | Cl 7 | −0.0065 0.0000 0.0189 | 1.71 | 8.604 | 28 |
| 13 | Cl 9 | 0.0200 −0.0000 −0.0000 | 1.50 | 7.474 | 5 |
| 14 | Cl 9 | 0.0100 0.0173 −0.0000 | 1.00 | 4.672 | 27 |
| 15 | Cl 9 | −0.0065 0.0000 0.0189 | 1.42 | 7.771 | 30 |
| 16 | Cl 11 | 0.0200 −0.0000 −0.0000 | 1.10 | 4.780 | 27 |
| 17 | Cl 11 | 0.0100 0.0173 −0.0000 | 1.59 | 7.565 | 27 |
| 18 | Cl 11 | −0.0065 0.0000 0.0189 | 1.06 | 4.930 | 28 |
| 19 | Cl 13 | 0.0200 −0.0000 −0.0000 | 1.52 | 7.534 | 25 |
| 20 | Cl 13 | 0.0100 0.0173 −0.0000 | 1.37 | 7.097 | 29 |
| 21 | Cl 13 | −0.0065 0.0000 0.0189 | 1.44 | 7.798 | 29 |
| 22 | Cl 15 | 0.0200 −0.0000 −0.0000 | 1.46 | 7.209 | 28 |
| 23 | Cl 15 | 0.0100 0.0173 −0.0000 | 1.41 | 7.367 | 27 |
| 24 | Cl 15 | −0.0065 0.0000 0.0189 | 1.64 | 7.942 | 28 |
| 25 | Cl 17 | 0.0200 −0.0000 −0.0000 | 0.80 | 4.796 | 26 |
| 26 | Cl 17 | 0.0100 0.0173 −0.0000 | 1.41 | 7.226 | 27 |
| 27 | Cl 17 | −0.0065 0.0000 0.0189 | 0.94 | 5.069 | 28 |
| 28 | Cl 19 | 0.0200 −0.0000 −0.0000 | 1.40 | 7.225 | 30 |
| 29 | Cl 19 | 0.0100 0.0173 −0.0000 | 0.86 | 4.640 | 30 |
| 30 | Cl 19 | −0.0065 0.0000 0.0189 | 1.76 | 8.194 | 29 |
| 31 | Cl 21 | 0.0200 −0.0000 −0.0000 | 0.81 | 4.797 | 5 |
| 32 | Cl 21 | 0.0100 0.0173 −0.0000 | 1.39 | 7.300 | 28 |
| 33 | Cl 21 | −0.0065 0.0000 0.0189 | 0.93 | 5.066 | 28 |
| 34 | Cl 23 | 0.0200 −0.0000 −0.0000 | 1.44 | 7.140 | 26 |
| 35 | Cl 23 | 0.0100 0.0173 −0.0000 | 0.99 | 4.605 | 26 |
| 36 | Cl 23 | −0.0065 0.0000 0.0189 | 1.64 | 8.023 | 27 |
| 37 | Cl 25 | 0.0200 −0.0000 −0.0000 | 1.08 | 4.739 | 28 |
| 38 | Cl 25 | 0.0100 0.0173 −0.0000 | 1.53 | 7.469 | 37 |
| 39 | Cl 25 | −0.0065 0.0000 0.0189 | 1.07 | 4.951 | 30 |
| 40 | Cl 27 | 0.0200 −0.0000 −0.0000 | 1.46 | 7.421 | 31 |
| 41 | Cl 27 | 0.0100 0.0173 −0.0000 | 1.47 | 7.130 | 29 |
| 42 | Cl 27 | −0.0065 0.0000 0.0189 | 1.49 | 7.696 | 30 |
| 43 | Cl 29 | 0.0200 −0.0000 −0.0000 | 1.40 | 7.245 | 29 |
| 44 | Cl 29 | 0.0100 0.0173 −0.0000 | 1.49 | 7.304 | 28 |
| 45 | Cl 29 | −0.0065 0.0000 0.0189 | 1.76 | 8.227 | 30 |
| 46 | Cl 31 | 0.0200 −0.0000 −0.0000 | 1.44 | 7.379 | 28 |
| 47 | Cl 31 | 0.0100 0.0173 −0.0000 | 0.84 | 4.624 | 30 |
| 48 | Cl 31 | −0.0065 0.0000 0.0189 | 1.49 | 7.675 | 29 |
| 49 | Cl 33 | 0.0200 −0.0000 −0.0000 | 1.16 | 5.889 | 27 |
| 50 | Cl 33 | 0.0100 0.0173 −0.0000 | 1.98 | 9.891 | 28 |
| 51 | Cl 33 | −0.0065 0.0000 0.0189 | 0.36 | 2.899 | 31 |
| 52 | Cl 35 | 0.0200 −0.0000 −0.0000 | 1.13 | 5.696 | 27 |
| 53 | Cl 35 | 0.0100 0.0173 −0.0000 | 0.27 | 1.321 | 28 |
| 54 | Cl 35 | −0.0065 0.0000 0.0189 | 0.81 | 2.933 | 28 |
| 55 | Cl 37 | 0.0200 −0.0000 −0.0000 | 1.16 | 5.491 | 31 |
| 56 | Cl 37 | 0.0100 0.0173 −0.0000 | 1.88 | 9.079 | 37 |
| 57 | Cl 37 | −0.0065 0.0000 0.0189 | 1.79 | 9.125 | 26 |
| 58 | Cl 39 | 0.0200 −0.0000 −0.0000 | 1.12 | 5.756 | 28 |
| 59 | Cl 39 | 0.0100 0.0173 −0.0000 | 1.89 | 9.383 | 30 |
| 60 | Cl 39 | −0.0065 0.0000 0.0189 | 0.77 | 2.969 | 30 |
| 61 | Cr 41 | 0.0200 −0.0000 −0.0000 | 2.97 | 14.759 | 5 |
| 62 | Cr 41 | 0.0100 0.0173 −0.0000 | 3.01 | 14.689 | 28 |
| 63 | Cr 41 | −0.0065 0.0000 0.0189 | 2.70 | 13.755 | 25 |
| 64 | Cr 43 | 0.0200 −0.0000 −0.0000 | 2.99 | 14.663 | 31 |
| 65 | Cr 43 | 0.0100 0.0173 −0.0000 | 2.88 | 14.635 | 27 |
| 66 | Cr 43 | −0.0065 0.0000 0.0189 | 2.64 | 13.673 | 28 |
| 67 | Cr 45 | 0.0200 −0.0000 −0.0000 | 3.02 | 14.843 | 29 |
| 68 | Cr 45 | 0.0100 0.0173 −0.0000 | 3.02 | 14.692 | 28 |
| 69 | Cr 45 | −0.0065 0.0000 0.0189 | 2.67 | 13.770 | 27 |
| 70 | Cr 47 | 0.0200 −0.0000 −0.0000 | 3.02 | 14.865 | 29 |
| 71 | Cr 47 | 0.0100 0.0173 −0.0000 | 2.89 | 14.645 | 5 |
| 72 | Cr 47 | −0.0065 0.0000 0.0189 | 2.68 | 13.797 | 29 |
| 73 | Sn 49 | 0.0200 −0.0000 −0.0000 | 4.17 | 20.245 | 28 |
| 74 | Sn 49 | 0.0100 0.0173 −0.0000 | 3.81 | 19.200 | 5 |
| 75 | Sn 49 | −0.0065 0.0000 0.0189 | 3.96 | 20.150 | 28 |
| 76 | Sn 51 | 0.0200 −0.0000 −0.0000 | 4.09 | 20.239 | 40 |
| 77 | Sn 51 | 0.0100 0.0173 −0.0000 | 3.98 | 19.123 | 5 |
| 78 | Sn 51 | −0.0065 0.0000 0.0189 | 4.00 | 20.171 | 30 |
| 79 | Cl 1 | −0.0200 0.0000 0.0000 | 1.16 | 5.703 | 27 |
| 80 | Cl 1 | −0.0100 −0.0173 0.0000 | 0.29 | 1.383 | 28 |
| 81 | Cl 1 | 0.0065 −0.0000 −0.0189 | 0.74 | 2.949 | 28 |
| 82 | Cl 3 | −0.0200 0.0000 0.0000 | 1.18 | 5.417 | 29 |
| 83 | Cl 3 | −0.0100 −0.0173 0.0000 | 0.30 | 1.421 | 27 |
| 84 | Cl 3 | 0.0065 −0.0000 −0.0189 | 1.82 | 9.129 | 26 |
| 85 | Cl 5 | −0.0200 0.0000 0.0000 | 1.08 | 5.546 | 28 |
| 86 | Cl 5 | −0.0100 −0.0173 0.0000 | 0.28 | 1.476 | 28 |
| 87 | Cl 5 | 0.0065 −0.0000 −0.0189 | 1.73 | 8.621 | 26 |
| 88 | Cl 7 | −0.0200 0.0000 0.0000 | 1.18 | 5.460 | 27 |
| 89 | Cl 7 | −0.0100 −0.0173 0.0000 | 1.88 | 9.115 | 30 |
| 90 | Cl 7 | 0.0065 −0.0000 −0.0189 | 1.81 | 9.039 | 29 |
| 91 | Cl 9 | −0.0200 0.0000 0.0000 | 1.43 | 7.205 | 5 |
| 92 | Cl 9 | −0.0100 −0.0173 0.0000 | 0.88 | 4.685 | 27 |
| 93 | Cl 9 | 0.0065 −0.0000 −0.0189 | 1.78 | 8.169 | 27 |
| 94 | Cl 11 | −0.0200 0.0000 0.0000 | 0.81 | 4.759 | 33 |
| 95 | Cl 11 | −0.0100 −0.0173 0.0000 | 1.37 | 7.286 | 30 |
| 96 | Cl 11 | 0.0065 −0.0000 −0.0189 | 0.94 | 5.056 | 28 |
| 97 | Cl 13 | −0.0200 0.0000 0.0000 | 1.43 | 7.267 | 28 |
| 98 | Cl 13 | −0.0100 −0.0173 0.0000 | 1.52 | 7.321 | 26 |
| 99 | Cl 13 | 0.0065 −0.0000 −0.0189 | 1.77 | 8.221 | 27 |
| 100 | Cl 15 | −0.0200 0.0000 0.0000 | 1.46 | 7.437 | 27 |
| 101 | Cl 15 | −0.0100 −0.0173 0.0000 | 1.50 | 7.134 | 30 |
| 102 | Cl 15 | 0.0065 −0.0000 −0.0189 | 1.51 | 7.693 | 27 |
| 103 | Cl 17 | −0.0200 0.0000 0.0000 | 1.12 | 4.830 | 29 |
| 104 | Cl 17 | −0.0100 −0.0173 0.0000 | 1.55 | 7.508 | 29 |
| 105 | Cl 17 | 0.0065 −0.0000 −0.0189 | 1.07 | 5.043 | 27 |
| 106 | Cl 19 | −0.0200 0.0000 0.0000 | 1.54 | 7.538 | 29 |
| 107 | Cl 19 | −0.0100 −0.0173 0.0000 | 1.03 | 4.801 | 30 |
| 108 | Cl 19 | 0.0065 −0.0000 −0.0189 | 1.44 | 7.884 | 28 |
| 109 | Cl 21 | −0.0200 0.0000 0.0000 | 1.10 | 4.775 | 5 |
| 110 | Cl 21 | −0.0100 −0.0173 0.0000 | 1.59 | 7.629 | 28 |
| 111 | Cl 21 | 0.0065 −0.0000 −0.0189 | 1.09 | 4.970 | 28 |
| 112 | Cl 23 | −0.0200 0.0000 0.0000 | 1.47 | 7.401 | 27 |
| 113 | Cl 23 | −0.0100 −0.0173 0.0000 | 0.86 | 4.668 | 27 |
| 114 | Cl 23 | 0.0065 −0.0000 −0.0189 | 1.49 | 7.728 | 28 |
| 115 | Cl 25 | −0.0200 0.0000 0.0000 | 0.83 | 4.798 | 28 |
| 116 | Cl 25 | −0.0100 −0.0173 0.0000 | 1.41 | 7.221 | 28 |
| 117 | Cl 25 | 0.0065 −0.0000 −0.0189 | 0.93 | 5.075 | 28 |
| 118 | Cl 27 | −0.0200 0.0000 0.0000 | 1.46 | 7.183 | 28 |
| 119 | Cl 27 | −0.0100 −0.0173 0.0000 | 1.43 | 7.379 | 26 |
| 120 | Cl 27 | 0.0065 −0.0000 −0.0189 | 1.65 | 7.911 | 28 |
| 121 | Cl 29 | −0.0200 0.0000 0.0000 | 1.54 | 7.463 | 31 |
| 122 | Cl 29 | −0.0100 −0.0173 0.0000 | 1.39 | 7.068 | 31 |
| 123 | Cl 29 | 0.0065 −0.0000 −0.0189 | 1.46 | 7.799 | 29 |
| 124 | Cl 31 | −0.0200 0.0000 0.0000 | 1.48 | 7.175 | 28 |
| 125 | Cl 31 | −0.0100 −0.0173 0.0000 | 1.01 | 4.649 | 28 |
| 126 | Cl 31 | 0.0065 −0.0000 −0.0189 | 1.65 | 7.990 | 28 |
| 127 | Cl 33 | −0.0200 0.0000 0.0000 | 1.18 | 5.741 | 26 |
| 128 | Cl 33 | −0.0100 −0.0173 0.0000 | 1.89 | 9.401 | 29 |
| 129 | Cl 33 | 0.0065 −0.0000 −0.0189 | 0.80 | 2.937 | 25 |
| 130 | Cl 35 | −0.0200 0.0000 0.0000 | 1.18 | 5.896 | 28 |
| 131 | Cl 35 | −0.0100 −0.0173 0.0000 | 0.28 | 1.471 | 28 |
| 132 | Cl 35 | 0.0065 −0.0000 −0.0189 | 0.36 | 2.869 | 30 |
| 133 | Cl 37 | −0.0200 0.0000 0.0000 | 1.04 | 5.546 | 27 |
| 134 | Cl 37 | −0.0100 −0.0173 0.0000 | 1.85 | 9.638 | 29 |
| 135 | Cl 37 | 0.0065 −0.0000 −0.0189 | 1.75 | 8.640 | 28 |
| 136 | Cl 39 | −0.0200 0.0000 0.0000 | 1.21 | 5.839 | 27 |
| 137 | Cl 39 | −0.0100 −0.0173 0.0000 | 1.98 | 9.936 | 28 |
| 138 | Cl 39 | 0.0065 −0.0000 −0.0189 | 0.41 | 2.960 | 25 |
| 139 | Cr 41 | −0.0200 0.0000 0.0000 | 2.92 | 14.720 | 5 |
| 140 | Cr 41 | −0.0100 −0.0173 0.0000 | 2.85 | 14.723 | 29 |
| 141 | Cr 41 | 0.0065 −0.0000 −0.0189 | 2.66 | 13.200 | 29 |
| 142 | Cr 43 | −0.0200 0.0000 0.0000 | 2.91 | 14.835 | 30 |
| 143 | Cr 43 | −0.0100 −0.0173 0.0000 | 2.99 | 14.843 | 27 |
| 144 | Cr 43 | 0.0065 −0.0000 −0.0189 | 2.67 | 13.160 | 28 |
| 145 | Cr 45 | −0.0200 0.0000 0.0000 | 2.94 | 14.953 | 28 |
| 146 | Cr 45 | −0.0100 −0.0173 0.0000 | 2.84 | 14.751 | 30 |
| 147 | Cr 45 | 0.0065 −0.0000 −0.0189 | 2.69 | 13.365 | 27 |
| 148 | Cr 47 | −0.0200 0.0000 0.0000 | 2.94 | 14.914 | 26 |
| 149 | Cr 47 | −0.0100 −0.0173 0.0000 | 2.97 | 14.800 | 5 |
| 150 | Cr 47 | 0.0065 −0.0000 −0.0189 | 2.70 | 13.363 | 31 |
| 151 | Sn 49 | −0.0200 0.0000 0.0000 | 3.93 | 20.287 | 30 |
| 152 | Sn 49 | −0.0100 −0.0173 0.0000 | 3.87 | 19.224 | 5 |
| 153 | Sn 49 | 0.0065 −0.0000 −0.0189 | 4.06 | 20.043 | 27 |
| 154 | Sn 51 | −0.0200 0.0000 0.0000 | 4.03 | 20.315 | 40 |
| 155 | Sn 51 | −0.0100 −0.0173 0.0000 | 3.68 | 19.178 | 5 |
| 156 | Sn 51 | 0.0065 −0.0000 −0.0189 | 4.04 | 20.056 | 28 |

## The run that the report quotes

```
DAV:  34    -0.531716779331E+03   -0.10023E-06   -0.52786E-07   712   0.815E-03    0.539E-04
DAV:  35    -0.531716779374E+03   -0.42739E-07   -0.47114E-07   712   0.832E-03    0.569E-04
DAV:  36    -0.531716779345E+03    0.28245E-07   -0.42711E-07   688   0.730E-03    0.634E-04
DAV:  37    -0.531716779388E+03   -0.42557E-07   -0.38029E-07   688   0.746E-03    0.812E-04
DAV:  38    -0.531716779420E+03   -0.32000E-07   -0.33794E-07   684   0.654E-03    0.789E-04
DAV:  39    -0.531716779462E+03   -0.42077E-07   -0.30383E-07   688   0.665E-03    0.963E-04
DAV:  40    -0.531716779501E+03   -0.38948E-07   -0.27811E-07   680   0.587E-03
   1 F= -.53171678E+03 E0= -.53171678E+03  d E =-.194659E-16  mag=    24.0000
```

```
  FREE ENERGIE OF THE ION-ELECTRON SYSTEM (eV)
  ---------------------------------------------------
  free  energy   TOTEN  =      -531.71677950 eV

  energy  without entropy=     -531.71677950  energy(sigma->0) =     -531.71677950
 POSITION                                       TOTAL-FORCE (eV/Angst)
 -----------------------------------------------------------------------------------
      4.21671      4.09675     10.28598         0.000575      0.002623      0.005727
     10.13614      4.09585     10.27966         0.001978     -0.001877      0.006360
      5.25720      9.24492      1.35972         0.008484     -0.001672      0.001585
     11.17663      9.24402      1.35340        -0.095030      0.084128      0.092564
      6.90861      1.50353     10.24233        -0.001278      0.002044     -0.002554
      0.98918      1.50444     10.24865         0.000141     -0.002479     -0.003034
      2.30279      1.48285      1.36050         0.004279     -0.002402      0.004055
      8.22223      1.48195      1.35418         0.005645      0.002075      0.003477
      5.64678      9.73957      7.14548        -0.000379     -0.003619      0.006620
     11.56621      9.73867      7.13916        -0.000634     -0.002404      0.005447
      3.71391      2.77720      4.47839        -0.007423     -0.000567     -0.005361
      9.63334      2.77629      4.47207        -0.007608     -0.001186     -0.005330
      2.68541      0.96496      7.14965        -0.001575      0.003997      0.003818
      8.60485      0.96406      7.14333        -0.001143      0.004937      0.005503
      6.51657      4.59649      4.45979        -0.000115      0.003872     -0.002049
     12.43600      4.59559      4.45347        -0.001441      0.003797     -0.001460
      5.48145      2.77661      7.12957         0.008715     -0.001899      0.004777
     -0.43798      2.77751      7.13588         0.008620     -0.001482      0.004791
      6.50907      0.96316      4.45696         0.002430      0.004935     -0.007829
      0.58964      0.96406      4.46328         0.002738      0.003976     -0.006109
      2.52449      7.92774      7.13057         0.007839      0.000800      0.005181
      8.44392      7.92684      7.12425         0.008144     -0.000251      0.005784
      3.55657      6.10560      4.46182         0.000489     -0.004327     -0.001394
      9.47600      6.10470      4.45550        -0.000238     -0.002628     -0.002986
     12.59245      7.92454      4.46894        -0.006431      0.002245     -0.005128
      6.67302      7.92545      4.47525        -0.006823      0.001191     -0.005565
      5.64027      6.10578      7.14613         0.000871     -0.000962      0.003186
     11.55970      6.10488      7.13981         0.000134     -0.002616      0.001642
     15.38917      9.73784      4.44534         0.003323     -0.002882     -0.005237
      9.46973      9.73875      4.45166         0.002986     -0.004099     -0.006450
      2.67977      4.59763      7.14909         0.001794      0.003787      0.001989
      8.59920      4.59673      7.14277         0.000289      0.003977      0.002667
      7.16086      6.67614     10.28544        -0.104788     -0.089009     -0.080048
      1.24142      6.67704     10.29176         0.004992     -0.000092      0.011014
     13.86840      6.65166      1.31004        -0.101457      0.081118     -0.095181
      7.94897      6.65256      1.31636         0.005247     -0.002604     -0.009280
      3.93874      9.26395     10.24254         0.001443      0.000711     -0.004005
      9.85818      9.26305     10.23623        -0.100174     -0.080252      0.082336
      4.99995      4.07073      1.32031         0.002122     -0.001707     -0.008612
     10.91939      4.06983      1.31399         0.003591      0.002846     -0.008183
      1.63885      6.21288      5.80734        -0.000585     -0.004517     -0.001178
      7.55828      6.21198      5.80102        -0.000662     -0.003278     -0.001100
      4.59818      4.49073      5.80432        -0.005227      0.004447     -0.000507
     10.51761      4.48983      5.79800         0.000718      0.004455      0.001425
     13.47794      9.63850      5.79251        -0.003392     -0.004480      0.001713
      7.55851      9.63941      5.79883        -0.003370     -0.001717      0.001770
      4.59763      1.06336      5.80376        -0.001863      0.003442      0.003954
     -1.32180      1.06426      5.81007        -0.003328      0.003368      0.000039
      3.63481      2.77402     -0.00024        -0.009837      0.015014      0.000452
      9.55424      2.77312     -0.00656        -0.009820     -0.004122      0.000557
     12.48269      7.94930     -0.00955         0.404756     -0.007126      0.000101
      6.58326      7.95019     -0.00325        -0.017718     -0.007528      0.000043
 -----------------------------------------------------------------------------------
    total drift:                                0.000410     -0.017509      0.033749
```

## Frequencies at the wave vectors that the supercell holds, in THz

(0.500, 0.500, 0.500): 0.58 0.62 0.80 0.85 0.89 0.90 1.27 1.30 1.37 1.38 1.64 1.65 2.05 2.06 2.22 2.25 2.37 2.39 2.78 2.79 3.24 3.25 3.55 3.56 3.66 3.67 3.80 3.80 3.82 3.83 4.18 4.19 4.19 4.20 4.28 4.28 4.31 4.32 4.66 4.66 4.95 4.96 5.67 5.68 6.40 6.41 7.35 7.36 7.50 7.50 7.87 7.87 7.89 7.90 8.83 8.84 8.89 8.90 8.98 8.98 9.59 9.59 10.07 10.07 10.59 10.60 10.63 10.63 10.90 10.91 10.98 10.99 11.51 11.51 11.67 11.67 11.86 11.86

Further known sources of error: the electrons' incomplete convergence; the phonons' missing dipole–dipole term.
